# The removal of an element for F3-1: Ba5MgZnFeAgBr18

Its self-consistent runs, the preliminary ones and those for corrections included. Energies and band edges depend on the cutoff and k-points, and different programs and functionals share no zero
| Program | Functional | Cutoff (eV) | Cell | Å³/atom | k-points | Energy (eV) | Pressure (GPa) | Largest force (eV/Å) |
| --- | --- | --- | --- | --- | --- | --- | --- | --- |
| VASP | r2scan+rvv10 (spin) | 500 | Ba5Mg1Zn1Fe1Br18 | 34.040 | 6 | −446.92031 |  | 0.2656 |
| VASP | r2scan+rvv10 (spin) | 600 | Ba5Mg1Zn1Fe1Br18 | 31.782 | 19 | −447.31125 | −0.006 | 0.0199 |
| VASP | r2scan+rvv10 (spin) | 600 | Ba5Mg1Zn1Fe1Br18 | 31.782 | 36 | −447.31145 | 0.011 | 0.0201 |
| VASP | r2scan+rvv10 (spin) | 500 | Ba5Mg1Zn1Fe1Br18 | 32.046 | 6 | −447.06157 |  | 0.2746 |
| VASP | r2scan+rvv10 (spin) | 600 | Ba5Mg1Zn1Fe1Br18 | 31.702 | 10 | −447.31048 | 0.010 | 0.0189 |
| VASP | r2scan+rvv10 (spin) | 600 | Ba5Mg1Zn1Fe1Br18 | 31.702 | 36 | −447.30963 | 0.007 | 0.0211 |
| VASP | r2scan+rvv10 (spin) | 600 | Ba5Mg1Zn1Fe1Br18 | 31.699 | 19 | −447.30999 | 0.002 | 0.0067 |
| VASP | r2scan+rvv10 | 500 | Ba5Mg1Zn1Fe1Br18 | 31.782 | 10 | −445.27321 |  | 1.2256 |
| VASP | r2scan+rvv10 (spin) | 500 | Ba5Mg1Zn1Fe1Br18 | 31.782 | 10 | −447.22940 |  | 0.0271 |
| VASP | r2scan+rvv10 (spin) | 600 | Ba5Mg1Zn1Fe1Br18 | 31.782 | 19 | −447.31119 | 0.010 | 0.0202 |
| VASP | r2scan+rvv10 | 600 | Ba5Mg1Zn1Fe1Br18 | 31.391 | 10 | −445.84973 | 0.001 | 0.0102 |
| VASP | r2scan+rvv10 | 600 | Ba5Mg1Zn1Fe1Br18 | 31.391 | 19 | −445.84999 | −0.030 | 0.0077 |
| VASP | r2scan+rvv10 | 500 | Ba5Mg1Zn1Fe1Br18 | 31.699 | 10 | −445.24796 |  | 1.1980 |
| VASP | r2scan+rvv10 (spin) | 500 | Ba5Mg1Zn1Fe1Br18 | 31.699 | 10 | −447.22711 |  | 0.0156 |
| VASP | r2scan+rvv10 (spin) | 600 | Ba5Mg1Zn1Fe1Br18 | 31.699 | 19 | −447.30999 | 0.019 | 0.0063 |
| VASP | r2scan+rvv10 | 600 | Ba5Mg1Zn1Fe1Br18 | 31.364 | 10 | −445.84973 | 0.018 | 0.0138 |
| VASP | r2scan+rvv10 | 600 | Ba5Mg1Zn1Fe1Br18 | 31.364 | 19 | −445.84977 | 0.025 | 0.0136 |
| VASP | r2scan+rvv10 (spin) | 500 | Ba4Br8 | 34.482 | 6 | −244.60674 |  | 0.0300 |
| VASP | r2scan+rvv10 | 600 | Ba4Br8 | 33.643 | 6 | −244.63729 | 0.013 | 0.0059 |
| VASP | r2scan+rvv10 | 600 | Ba4Br8 | 33.643 | 16 | −244.64337 | 0.022 | 0.0074 |
| VASP | r2scan+rvv10 (spin) | 500 | Fe2Br6 | 29.284 | 5 | −114.13127 |  | 0.0897 |
| VASP | r2scan+rvv10 (spin) | 600 | Fe2Br6 | 27.336 | 4 | −114.30787 | 0.033 | 0.0112 |
| VASP | r2scan+rvv10 | 500 | Fe2Br6 | 27.336 | 5 | −110.55120 |  | 1.2291 |
| VASP | r2scan+rvv10 (spin) | 500 | Fe2Br6 | 27.336 | 5 | −114.18031 |  | 0.0159 |
| VASP | r2scan+rvv10 (spin) | 500 | Fe2Br6 | 27.336 | 5 | −114.19034 |  | 0.0582 |
| VASP | r2scan+rvv10 (spin) | 500 | Fe4Br12 | 27.336 | 4 | −228.40756 |  | 0.0180 |
| VASP | r2scan+rvv10 (spin) | 500 | Fe2Br6 | 27.336 | 8 | −114.18069 |  | 0.0163 |
| VASP | r2scan+rvv10 (spin) | 500 | Fe4Br12 | 27.336 | 4 | −228.37767 |  | 0.0575 |
| VASP | r2scan+rvv10 (spin) | 600 | Fe2Br6 | 27.336 | 19 | −114.31915 | −0.231 | 0.0645 |
| VASP | r2scan+rvv10 (spin) | 600 | Fe4Br12 | 27.336 | 10 | −228.66638 | −0.022 | 0.0185 |
| VASP | r2scan+rvv10 (spin) | 500 | Mg1Br2 | 27.920 | 12 | −35.28991 |  | 0.0003 |
| VASP | r2scan+rvv10 | 600 | Mg1Br2 | 26.528 | 9 | −35.29247 | −0.004 | 0.0008 |
| VASP | r2scan+rvv10 | 600 | Mg1Br2 | 26.528 | 38 | −35.30372 | −0.064 | 0.0058 |
| VASP | r2scan+rvv10 (spin) | 500 | Zn16Br32 | 32.265 | 3 | −602.11630 |  | 0.0382 |
| VASP | r2scan+rvv10 | 600 | Zn16Br32 | 28.784 | 3 | −602.57781 | 0.052 | 0.0067 |
| VASP | r2scan+rvv10 | 600 | Zn16Br32 | 28.818 | 3 | −602.57747 | 0.032 | 0.0030 |
| VASP | r2scan+rvv10 | 600 | Zn16Br32 | 28.818 | 5 | −602.65226 | 0.003 | 0.0087 |
| VASP | r2scan+rvv10 (spin) | 600 | Ba5Mg1Zn1Fe1Br18 | 31.699 | 19 | −447.30997 | 0.038 | 0.0072 |
